# Searches of neighbouring compositions: Li4MgN2O8

DFT here is VASP in r²SCAN+rVV10. “The potential” is a learned interatomic potential.

Li5MgN3O11, as DFT relaxed it:
P1; a 3.150, b 8.193, c 15.374, α 92.4, β 90.2, γ 90.2
Li 0.899 0.925 0.989
Li 0.768 0.680 0.699
Li 0.842 0.342 0.458
Li 0.887 0.935 0.838
Li 0.573 0.379 0.224
Li 0.858 0.424 0.996
Li 0.386 0.145 0.734
Li 0.835 0.836 0.452
Li 0.175 0.883 0.224
Li 0.382 0.147 0.889
Mg 0.381 0.674 0.881
Mg 0.877 0.399 0.833
N 0.704 0.651 0.108
N 0.449 0.413 0.604
N 0.695 0.114 0.346
N 0.043 0.151 0.107
N 0.378 0.908 0.605
N 0.046 0.614 0.345
O 0.880 0.638 0.809
O 0.674 0.749 0.173
O 0.348 0.330 0.536
O 0.857 0.073 0.416
O 0.863 0.695 0.039
O 0.389 0.908 0.914
O 0.577 0.507 0.113
O 0.339 0.366 0.677
O 0.666 0.017 0.282
O 0.564 0.039 0.614
O 0.567 0.259 0.342
O 0.883 0.164 0.807
O 0.072 0.249 0.171
O 0.328 0.840 0.530
O 0.868 0.574 0.414
O 0.888 0.193 0.036
O 0.376 0.429 0.914
O 0.165 0.007 0.112
O 0.242 0.836 0.671
O 0.084 0.516 0.282
O 0.662 0.539 0.597
O 0.178 0.758 0.341
Li has 3 to 6 O at 1.77–2.33 Å; Mg has 4 O at 1.94–2.09 Å; N has 3 O at 1.23–1.27 Å.

The relaxation of Li5MgN3O11 on the coarser k-mesh, printed by the script:
step   energy/eV  volume/Å³  force/(eV/Å)  pressure/GPa  cycles
   1  -283.44007    399.884        0.3735         0.509      10
   2  -283.43568    391.937        0.3862         1.233       9
   3  -283.45662    396.593        0.0873        -0.182      12
   4  -283.44228    395.029        0.1788        -0.488      11
   5   -283.4603     396.42          0.05        -0.114      12
   6  -283.45906    396.536        0.0685        -0.085       9
   7  -283.46202    396.433        0.0407        -0.133       9
   8  -283.46209    397.004        0.0428        -0.236      11
   9  -283.46337    396.366        0.0246        -0.093       9

VASP's OSZICAR for Li5MgN3O11, on the final 7×3×2 k-mesh:
       N       E                     dE             d eps       ncg     rms          rms(c)
DAV:   1    -0.283506964526E+03   -0.28351E+03   -0.51451E+00  8600   0.204E+01    0.292E+00
DAV:   2    -0.283495841671E+03    0.11123E-01   -0.67397E-01  9416   0.598E+00    0.190E+00
DAV:   3    -0.283474632225E+03    0.21209E-01   -0.50303E-02  9840   0.166E+00    0.805E-01
DAV:   4    -0.283466519387E+03    0.81128E-02   -0.19689E-02  9680   0.931E-01    0.187E-01
DAV:   5    -0.283465820295E+03    0.69909E-03   -0.57113E-03  9896   0.430E-01    0.124E-01
DAV:   6    -0.283465142219E+03    0.67808E-03   -0.81812E-04  9520   0.202E-01    0.470E-02
DAV:   7    -0.283465009998E+03    0.13222E-03   -0.34981E-04  9608   0.132E-01    0.286E-02
DAV:   8    -0.283464963657E+03    0.46341E-04   -0.25431E-04  9648   0.106E-01    0.103E-02
DAV:   9    -0.283464988611E+03   -0.24955E-04   -0.11463E-04  8512   0.630E-02    0.761E-03
DAV:  10    -0.283464986995E+03    0.16164E-05   -0.23575E-06  4928   0.119E-02
   1 F= -.28346499E+03 E0= -.28346499E+03  d E =-.573977E-43

Li7MgN3O12, as DFT relaxed it:
P1; a 3.097, b 7.830, c 10.501, α 72.1, β 88.2, γ 84.8
Li 0.269 0.097 0.645
Li 0.735 0.879 0.221
Li 0.206 0.403 0.631
Li 0.737 0.295 0.460
Li 0.818 0.795 0.802
Li 0.202 0.138 0.068
Li 0.276 0.863 0.014
Mg 0.745 0.097 0.840
N 0.320 0.009 0.385
N 0.049 0.478 0.857
N 0.327 0.545 0.294
O 0.548 0.866 0.426
O 0.735 0.250 0.647
O 0.230 0.108 0.459
O 0.172 0.060 0.268
O 0.076 0.578 0.738
O 0.178 0.506 0.411
O 0.189 0.313 0.885
O 0.239 0.702 0.215
O 0.284 0.936 0.819
O 0.735 0.008 0.039
O 0.887 0.539 0.944
O 0.558 0.432 0.257
Li has 4 to 6 O at 1.87–2.24 Å; Mg has 4 O at 1.99–2.05 Å; N has 3 O at 1.23–1.27 Å.

The relaxation of Li7MgN3O12 on the coarser k-mesh, printed by the script:
step   energy/eV  volume/Å³  force/(eV/Å)  pressure/GPa  cycles
   1  -161.21751    250.535        0.3526         0.556      10
   2    -161.217    245.548        0.3303         1.182      12
   3  -161.23672    246.994        0.1199          0.02      12
   4   -161.2383    244.363        0.3932        -0.537      11
   5  -161.25037    243.919        0.0994        -0.061      10
   6  -161.25838    242.127        0.3455        -0.337      12
   7  -161.26315    241.892        0.2291        -0.469      12
   8   -161.2675    242.033        0.1868        -0.354      10
   9  -161.26788    242.074        0.1576         0.049      11
  10  -161.26606    240.309        0.3875        -0.143      12
  11  -161.26966    241.052        0.0826        -0.118      10
  12  -161.27256    241.248        0.1283        -0.171      10
  13  -161.27268    241.485        0.0436        -0.038      10
  14  -161.27333    241.466        0.0776        -0.108      10
  15  -161.27368    241.302        0.0314         -0.13      12

VASP's OSZICAR for Li7MgN3O12, on the final 8×3×3 k-mesh:
       N       E                     dE             d eps       ncg     rms          rms(c)
DAV:   1    -0.161314947148E+03   -0.16131E+03   -0.29882E+00  8312   0.177E+01    0.281E+00
DAV:   2    -0.161280867022E+03    0.34080E-01   -0.23128E-01  9392   0.441E+00    0.150E+00
DAV:   3    -0.161277921269E+03    0.29458E-02   -0.31455E-02  9312   0.117E+00    0.648E-01
DAV:   4    -0.161276236648E+03    0.16846E-02   -0.66652E-03  9544   0.754E-01    0.151E-01
DAV:   5    -0.161275795156E+03    0.44149E-03   -0.14145E-03  9440   0.337E-01    0.679E-02
DAV:   6    -0.161275500686E+03    0.29447E-03   -0.37636E-04  9400   0.149E-01    0.290E-02
DAV:   7    -0.161275421387E+03    0.79299E-04   -0.13657E-04  9776   0.991E-02    0.183E-02
DAV:   8    -0.161275394296E+03    0.27090E-04   -0.59440E-05  9048   0.614E-02    0.857E-03
DAV:   9    -0.161275387788E+03    0.65087E-05   -0.17775E-05  7336   0.320E-02
   1 F= -.16127539E+03 E0= -.16127539E+03  d E =-.921750E-21

The lowest states of the two searches for Li7Mg2N3O13, in the potential:
group  atoms  Å³/atom  meV/atom
P1        50    10.48       0.0
P1        25    10.84       0.8
P1        50    10.31       4.6
P1        25    10.75       7.2
P1        25    10.68       7.2
P1        50    10.63       8.3
P1        50    10.97      29.2
P1        50    11.04      29.2
P1        50    11.22      31.2
P1        50    11.21      32.8
P1        25    11.07      33.3
P1        50    11.09      33.3

The lowest of them:
P1; a 4.958, b 4.996, c 21.457, α 89.0, β 87.6, γ 80.7
Li 0.333 0.853 0.700
Li 0.989 0.683 0.598
Li 0.314 0.854 0.813
Li 0.363 0.314 0.627
Li 0.988 0.440 0.987
Li 0.823 0.330 0.814
Li 0.838 0.339 0.702
Li 0.829 0.355 0.200
Li 0.487 0.184 0.097
Li 0.810 0.355 0.313
Li 0.860 0.815 0.127
Li 0.488 0.939 0.487
Li 0.320 0.832 0.314
Li 0.334 0.841 0.202
Mg 0.327 0.349 0.745
Mg 0.830 0.844 0.729
Mg 0.824 0.850 0.244
Mg 0.327 0.345 0.229
N 0.820 0.007 0.977
N 0.857 0.168 0.575
N 0.324 0.368 0.876
N 0.320 0.506 0.476
N 0.356 0.668 0.075
N 0.821 0.869 0.376
O 0.572 0.113 0.687
O 0.588 0.604 0.765
O 0.064 0.082 0.762
O 0.478 0.178 0.848
O 0.105 0.582 0.680
O 0.731 0.988 0.557
O 0.748 0.781 0.974
O 0.953 0.100 0.933
O 0.751 0.410 0.573
O 0.355 0.414 0.931
O 0.262 0.650 0.524
O 0.086 0.096 0.597
O 0.140 0.513 0.846
O 0.068 0.615 0.187
O 0.085 0.105 0.264
O 0.561 0.584 0.262
O 0.975 0.679 0.348
O 0.602 0.083 0.180
O 0.229 0.488 0.057
O 0.248 0.280 0.473
O 0.452 0.599 0.433
O 0.249 0.911 0.072
O 0.853 0.915 0.431
O 0.760 0.151 0.024
O 0.584 0.597 0.097
O 0.637 0.015 0.346
Li has 3 to 5 O at 1.85–2.19 Å; Mg has 4 O at 1.94–2.04 Å; N has 3 O at 1.22–1.27 Å.

The lowest states of the two searches for Li5MgN3O11, in the potential:
group  atoms  Å³/atom  meV/atom
P1        40    10.00       0.0
P1        40    10.02       0.1
P1        60     9.73       5.5
P1        60     9.79       7.2
P1        40    10.41       9.6
P1        40    10.40       9.9
P1        40    10.22      10.1
P1        60    10.28      11.5
P1        20     9.96      11.9
P1        20    10.00      12.2
P1        60    10.30      12.3
P1        40    10.32      13.8

The lowest of them:
P1; a 3.161, b 8.202, c 15.439, α 92.5, β 90.4, γ 90.2
Li 0.903 0.922 0.988
Li 0.778 0.673 0.698
Li 0.836 0.344 0.457
Li 0.888 0.938 0.839
Li 0.573 0.379 0.225
Li 0.861 0.428 0.997
Li 0.386 0.148 0.735
Li 0.842 0.837 0.452
Li 0.169 0.884 0.224
Li 0.385 0.145 0.888
Mg 0.383 0.674 0.878
Mg 0.880 0.399 0.836
N 0.705 0.653 0.110
N 0.442 0.410 0.602
N 0.698 0.114 0.345
N 0.040 0.153 0.108
N 0.379 0.905 0.605
N 0.043 0.614 0.345
O 0.880 0.635 0.808
O 0.669 0.752 0.174
O 0.345 0.328 0.533
O 0.861 0.072 0.415
O 0.873 0.694 0.042
O 0.391 0.907 0.913
O 0.578 0.510 0.115
O 0.325 0.365 0.673
O 0.662 0.016 0.282
O 0.559 0.037 0.616
O 0.572 0.258 0.341
O 0.884 0.165 0.807
O 0.070 0.250 0.172
O 0.335 0.840 0.530
O 0.868 0.575 0.413
O 0.886 0.197 0.038
O 0.380 0.432 0.916
O 0.160 0.010 0.113
O 0.245 0.831 0.669
O 0.082 0.516 0.282
O 0.657 0.536 0.595
O 0.174 0.758 0.341
Li has 3 to 6 O at 1.77–2.38 Å; Mg has 4 O at 1.93–2.10 Å; N has 3 O at 1.22–1.27 Å.

The lowest states of the two searches for Li8MgN4O15, in the potential:
group  atoms  Å³/atom  meV/atom
P1        28    11.35       0.0
P1        28    11.30       4.1
P1        56    10.89       6.9
P1        56    11.14       7.0
P1        56    10.98       7.1
P1        28    11.46       8.1
P1        56    11.03       8.9
P1        56    10.74       9.4
P1        28    11.44      10.4
P1        56    10.30      12.3
P1        56    10.93      12.6
P1        56    10.90      14.7

The lowest of them:
P1; a 7.424, b 7.575, c 7.639, α 60.6, β 62.0, γ 63.8
Li 0.811 0.958 0.453
Li 0.177 0.325 0.067
Li 0.158 0.626 0.671
Li 0.647 0.741 0.738
Li 0.340 0.033 0.863
Li 0.098 0.617 0.342
Li 0.473 0.285 0.583
Li 0.394 0.026 0.455
Mg 0.979 0.373 0.760
N 0.079 0.766 0.991
N 0.443 0.716 0.270
N 0.558 0.335 0.025
N 0.928 0.238 0.497
O 0.528 0.014 0.604
O 0.933 0.665 0.587
O 0.220 0.321 0.819
O 0.031 0.597 0.127
O 0.095 0.824 0.805
O 0.111 0.871 0.055
O 0.392 0.770 0.421
O 0.748 0.253 0.024
O 0.978 0.169 0.357
O 0.518 0.825 0.084
O 0.503 0.514 0.900
O 0.743 0.297 0.602
O 0.427 0.233 0.154
O 0.415 0.544 0.312
O 0.076 0.247 0.530
Li has 3 or 4 O at 1.78–2.17 Å; Mg has 4 O at 1.88–2.09 Å; N has 3 O at 1.23–1.27 Å.

The lowest states of the two searches for Li5Mg2N3O12, in the potential:
group  atoms  Å³/atom  meV/atom
P1        44    10.13       0.0
P1        44    10.36       2.8
P1        44    10.35       3.0
P1        22    10.22       4.0
P1        44    10.51       4.5
P1        44    10.57       4.7
P1        44    10.29      24.6
P1        44    10.33      24.6
P1        44    10.08      26.0
P1        44    10.28      26.3
P1        44    10.19      26.4
P1        44    10.06      26.6

The lowest of them:
P1; a 6.547, b 6.916, c 10.605, α 99.9, β 95.4, γ 107.4
Li 0.966 0.812 0.683
Li 0.394 0.064 0.327
Li 0.376 0.446 0.861
Li 0.805 0.283 0.127
Li 0.787 0.222 0.487
Li 0.976 0.318 0.692
Li 0.358 0.574 0.330
Li 0.342 0.957 0.862
Li 0.808 0.784 0.119
Li 0.767 0.754 0.482
Mg 0.562 0.442 0.595
Mg 0.201 0.102 0.588
Mg 0.558 0.949 0.609
Mg 0.203 0.603 0.592
N 0.961 0.636 0.326
N 0.375 0.765 0.088
N 0.831 0.450 0.910
N 0.996 0.109 0.314
N 0.379 0.268 0.097
N 0.803 0.964 0.903
O 0.484 0.145 0.509
O 0.800 0.087 0.289
O 0.830 0.032 0.023
O 0.249 0.823 0.023
O 0.880 0.516 0.588
O 0.921 0.870 0.858
O 0.509 0.212 0.165
O 0.080 0.002 0.242
O 0.286 0.398 0.681
O 0.109 0.237 0.412
O 0.676 0.444 0.830
O 0.367 0.229 0.976
O 0.479 0.653 0.510
O 0.779 0.653 0.292
O 0.830 0.509 0.029
O 0.268 0.363 0.149
O 0.877 0.025 0.594
O 0.983 0.395 0.874
O 0.386 0.792 0.209
O 0.016 0.493 0.268
O 0.272 0.898 0.682
O 0.088 0.763 0.419
O 0.653 0.988 0.832
O 0.497 0.678 0.034
Li has 4 or 5 O at 1.86–2.30 Å; Mg has 4 or 5 O at 1.99–2.34 Å; N has 3 O at 1.23–1.26 Å.

The lowest states of the two searches for Li7MgN3O12, in the potential:
group  atoms  Å³/atom  meV/atom
P1        23    10.89       0.0
P1        23    11.03       4.1
P1        23    11.03       4.3
P1        23    10.36       5.2
P1        23    10.33       5.9
P1        23    10.19       7.7
P1        46    10.77      32.5
P1        46    10.93      33.2
P1        46    10.48      35.9
C2        46     9.98      36.9
P1        46    11.19      37.6
P1        46    10.17      37.7

The lowest of them:
P1; a 3.118, b 8.147, c 10.499, α 70.9, β 87.2, γ 83.9
Li 0.281 0.083 0.644
Li 0.717 0.862 0.218
Li 0.206 0.374 0.647
Li 0.748 0.289 0.465
Li 0.834 0.776 0.808
Li 0.190 0.122 0.064
Li 0.275 0.853 0.018
Mg 0.749 0.070 0.841
N 0.324 0.060 0.359
N 0.037 0.463 0.859
N 0.330 0.556 0.309
O 0.546 0.918 0.383
O 0.740 0.230 0.653
O 0.258 0.129 0.451
O 0.160 0.137 0.248
O 0.063 0.561 0.739
O 0.170 0.518 0.425
O 0.174 0.304 0.887
O 0.239 0.708 0.226
O 0.294 0.917 0.822
O 0.730 0.993 0.039
O 0.880 0.522 0.947
O 0.574 0.449 0.274
Li has 4 O at 1.83–2.24 Å; Mg has 4 O at 1.97–2.04 Å; N has 3 O at 1.23–1.27 Å.

The lowest states of the two searches for Li4Mg2N2O9, in the potential:
group  atoms  Å³/atom  meV/atom
P21/c     34     9.45       0.0
P1        34    10.24       2.8
P1        34    10.56      20.1
C2        17    10.48      20.2
P1        34    10.01      20.6
P1        51    10.01      20.6
P1        17    10.03      20.7
C2/c      34    10.53      21.4
C2/c      34    10.58      21.6
P1        51    10.01      21.8
P1        17     9.91      23.9
P1        34     9.53      24.7

The lowest of them:
P-1; a 3.080, b 8.242, c 12.719, α 84.3, β 90.0, γ 89.9
Li 2i 0.506 0.270 0.184
Li 2i 0.996 0.133 0.028
Li 2i 0.993 0.271 0.684
Li 2i 0.503 0.133 0.528
Mg 2i 0.499 0.960 0.160
Mg 2i 0.001 0.960 0.660
N 2i 0.846 0.380 0.892
N 2i 0.653 0.380 0.392
O 2i 0.801 0.513 0.842
O 2i 0.229 0.645 0.012
O 2i 0.023 0.742 0.157
O 2i 0.003 0.114 0.181
O 1d 0.500 0.000 0.000
O 2i 0.697 0.513 0.342
O 2i 0.269 0.645 0.513
O 2i 0.478 0.742 0.656
O 1b 0.000 0.000 0.500
O 2i 0.504 0.886 0.319
Li has 4 O at 1.93–2.02 Å; Mg has 5 or 6 O at 2.02–2.42 Å; N has 3 O at 1.22–1.30 Å.
